# Powder patterns and thermal motion: Ga2Ir3Pb3O12, polymorph S10

DFT here is VASP in r²SCAN+rVV10.

The nominal charges in Ga2Ir3Pb3O12 are Ga +3, Ir +4, Pb +2 and O -2.

Conventional cell of polymorph S10 at 300 K, from DFT's static cell and the learned potential's expansion by zero-point and thermal motion together
| Space group | a (Å) | b | c | α (°) | β | γ |
| --- | --- | --- | --- | --- | --- | --- |
| P1 | 3.181 | 6.458 | 13.159 | 100.5 | 94.3 | 103.2 |

Its highest X-ray peaks from 2θ = 3.1° to 70°, simulated for a wavelength of 1.5406 Å and lines 0.12° wide, each given by the reflection that adds the most at its top, and how far the learned potential's own cell would shift that
| h k l | d (Å) | 2θ (°) | Peak's height (highest = 100) | Shift in 2θ (°) |
| --- | --- | --- | --- | --- |
| 0 1 3 | 3.218 | 27.70 | 63 | 0.03 |
| 0 2 −1 | 3.142 | 28.39 | 49 | 0.00 |
| 0 1 −4 | 3.121 | 28.57 | 100 | 0.01 |
| 0 2 0 | 3.076 | 29.00 | 49 | 0.00 |
| −1 1 2 | 2.790 | 32.05 | 58 | 0.17 |
| 1 0 2 | 2.650 | 33.80 | 53 | 0.24 |

Mean square displacements in S10 at 300 K, in the learned potential (Å²)
| O | Ga | Ir | Pb |
| --- | --- | --- | --- |
| 0.0065 | 0.0048 | 0.0033 | 0.0080 |

Limits and warnings
Texture, absorption, anomalous scattering and diffuse scattering are left out.
The neutron pattern is the nuclei's alone, with no magnetic lines.
Neutrons are strongly absorbed by natural Ir, and that absorption is left out.
No separate long-range electric term is added to the phonons, so the splitting of longitudinal from transverse optical modes is missing at Γ and rough near it.
